# Excerpts of the DFT runs: NaCuAgAuO2

Calculated with VASP (r²SCAN+rVV10).

The nominal charges in NaCuAgAuO2 are Na +1, Cu +1, Ag +1, Au +1 and O -2.

VASP, the last line of OSZICAR for every state that had DFT:
polymorph F1, state F1-1, 24 atoms: 1 F= -.39277203E+03 E0= -.39276037E+03  d E =-.233127E-01  mag=     1.4299
    E0 / atoms = -392.76037 / 24 = -16.36502 eV
polymorph F1, state F1-19, 48 atoms: 1 F= -.78538169E+03 E0= -.78535491E+03  d E =-.535520E-01  mag=     2.8142
    E0 / atoms = -785.35491 / 48 = -16.36156 eV
polymorph F1, state F1-277, 48 atoms: 1 F= -.78521011E+03 E0= -.78518515E+03  d E =-.499288E-01  mag=     2.8094
    E0 / atoms = -785.18515 / 48 = -16.35802 eV
polymorph F1, state F1-659, 48 atoms: 1 F= -.78508972E+03 E0= -.78506263E+03  d E =-.541824E-01  mag=     2.7380
    E0 / atoms = -785.06263 / 48 = -16.35547 eV
polymorph F1, state F1-SQS, 48 atoms: 1 F= -.76972265E+03 E0= -.76968682E+03  d E =-.716589E-01  mag=     2.2526
    E0 / atoms = -769.68682 / 48 = -16.03514 eV

VASP's OSZICAR for state F1-1:
       N       E                     dE             d eps       ncg     rms          rms(c)
DAV:   1     0.736736750483E+04    0.73674E+04   -0.14269E+05 38120   0.255E+03
DAV:   2     0.753111137794E+03   -0.66143E+04   -0.63520E+04 37632   0.113E+03
DAV:   3    -0.369781534484E+03   -0.11229E+04   -0.10492E+04 65528   0.571E+02
DAV:   4    -0.530251630927E+03   -0.16047E+03   -0.15174E+03 70536   0.238E+02
DAV:   5    -0.542327046741E+03   -0.12075E+02   -0.11734E+02 69064   0.768E+01
DAV:   6    -0.543310870169E+03   -0.98382E+00   -0.97295E+00 71672   0.183E+01    0.557E+01
DAV:   7    -0.398669065694E+03    0.14464E+03   -0.13755E+02 66592   0.995E+01    0.417E+01
DAV:   8    -0.394768716225E+03    0.39003E+01   -0.96307E+01 62840   0.508E+01    0.550E+01
DAV:   9    -0.393494755998E+03    0.12740E+01   -0.14816E+01 66864   0.227E+01    0.371E+01
DAV:  10    -0.393080116984E+03    0.41464E+00   -0.21467E+00 47576   0.194E+01    0.276E+01
DAV:  11    -0.392661544941E+03    0.41857E+00   -0.44571E+00 46464   0.228E+01    0.176E+01
DAV:  12    -0.392857824206E+03   -0.19628E+00   -0.17165E+00 59264   0.610E+00    0.136E+01
DAV:  13    -0.392746239064E+03    0.11159E+00   -0.67556E-01 49616   0.958E+00    0.520E+00
DAV:  14    -0.392823323558E+03   -0.77084E-01   -0.50541E-01 62888   0.448E+00    0.329E+00
DAV:  15    -0.392784988238E+03    0.38335E-01   -0.12782E-01 58592   0.365E+00    0.172E+00
DAV:  16    -0.392773785124E+03    0.11203E-01   -0.66930E-02 63376   0.215E+00    0.957E-01
DAV:  17    -0.392776696998E+03   -0.29119E-02   -0.22803E-02 65144   0.146E+00    0.112E+00
DAV:  18    -0.392772141841E+03    0.45552E-02   -0.16007E-02 53792   0.129E+00    0.309E-01
DAV:  19    -0.392772140138E+03    0.17026E-05   -0.71174E-03 61640   0.526E-01    0.164E-01
DAV:  20    -0.392771934146E+03    0.20599E-03   -0.10750E-03 47184   0.374E-01    0.180E-01
DAV:  21    -0.392771991155E+03   -0.57009E-04   -0.49552E-04 57368   0.154E-01    0.108E-01
DAV:  22    -0.392771995191E+03   -0.40353E-05   -0.17879E-04 43832   0.197E-01    0.756E-02
DAV:  23    -0.392772020547E+03   -0.25356E-04   -0.15647E-04 52184   0.698E-02    0.438E-02
DAV:  24    -0.392772027892E+03   -0.73452E-05   -0.15657E-05 30360   0.461E-02    0.329E-02
DAV:  25    -0.392772031107E+03   -0.32144E-05   -0.10123E-05 28784   0.304E-02
   1 F= -.39277203E+03 E0= -.39276037E+03  d E =-.233127E-01  mag=     1.4299

VASP's OUTCAR for state F1-1, positions and forces, with the atoms in the order O O O O O O O O Na Na Na Na Cu Cu Cu Cu Ag Ag Ag Ag Au Au Au Au:
 POSITION                                       TOTAL-FORCE (eV/Angst)
 -----------------------------------------------------------------------------------
     -1.06553     -0.70331     -5.16797         0.006827     -0.000000      0.004963
     -5.50901     -2.10992     -7.91239         0.003448      0.000000     -0.001111
     -0.27576     -0.70331    -10.84030        -0.003448      0.000000      0.001111
     -4.71924     -2.10992    -13.58472        -0.006827      0.000000     -0.004963
     -3.60131     -0.70331     -5.41291        -0.013542      0.000000      0.003169
     -1.89743     -2.10992     -8.30505        -0.003195     -0.000000     -0.003399
     -3.88734     -0.70331    -10.44764         0.003195      0.000000      0.003399
     -2.18347     -2.10992    -13.33979         0.013542     -0.000000     -0.003169
     -0.42448     -0.70331    -13.10195        -0.003812     -0.000000      0.002177
     -5.36029     -2.10992     -5.65074         0.003812     -0.000000     -0.002177
     -3.68439     -0.70331     -8.05765        -0.000304     -0.000000      0.009845
     -2.10038     -2.10992    -10.69504         0.000304      0.000000     -0.009845
     -2.32968     -2.10992     -5.31728         0.003834     -0.000000     -0.002317
     -0.70758     -0.70331     -8.11981        -0.000819     -0.000000      0.007712
     -3.45510     -0.70331    -13.43542        -0.003834      0.000000      0.002317
     -5.07719     -2.10992    -10.63289         0.000819      0.000000     -0.007712
     -5.07504     -2.10992    -15.75698        -0.001382      0.000000      0.002278
     -0.70973     -0.70331     -2.99571         0.001382     -0.000000     -0.002278
     -2.01259     -2.10992    -15.65139        -0.002158      0.000000     -0.004454
     -3.77218     -0.70331     -3.10130         0.002158      0.000000      0.004454
     -0.56281     -0.70331    -17.71674        -0.005058     -0.000000      0.011612
     -5.22196     -2.10992     -1.03595         0.005058     -0.000000     -0.011612
     -3.51312     -0.70331    -17.69835        -0.000041     -0.000000      0.003138
     -2.27166     -2.10992     -1.05435         0.000041     -0.000000     -0.003138
 -----------------------------------------------------------------------------------
    total drift:                               -0.000000     -0.000000     -0.000000
